# Optical properties: Yb4Pb3Se3N12, polymorph S26

The nominal charges in Yb4Pb3Se3N12 are Yb +3, Pb +4, Se +4 and N -3.

Optical properties of Yb4Pb3Se3N12 in polymorph S26
Structure: S26 (P1), 22 atoms
Spins: collinear, with opposed sublattices, the lowest order found in this cell; U − J: Yb 5.5 eV, as calculated in VASP for this composition, chosen within the range tried to match HSE06's moment
No gap as relaxed, with no U and the relaxation's own spin order: S26 (P1)
Method: independent electrons in r²SCAN+rVV10+U, shifted by -0.07 eV to HSE06's gap
Left out: excitons, local fields (not in the ±; a field response has them), transitions that need a phonon, spin–orbit coupling in the spectrum, bands over 27 eV up, transitions within an open shell
Not converged: absorption just above the edge, and so its onset
Not converged with the k-mesh: the permittivity and index
Not in the ±: the r²SCAN+U run that starts HSE06 has a gap of 0.07 eV, against the spectrum's 0.28 (S26 (P1))
Not in the ±: the r²SCAN+U run that is the reference for spin–orbit coupling has a gap of 0.14 eV, against the spectrum's 0.28 (S26 (P1)); no gap with the coupling is given
Not in the ±: the edges were sought only at the meshes' points, so the gaps are upper limits
Not in the ±: the search for the band edges left out the ground state's mesh and the spectrum's coarser one. With them r²SCAN+rVV10+U's gap is 0.14 eV, not 0.28 (51% narrower). HSE06's points miss an edge too, so its gap may also be too wide. The spectra and the other values, such as the onset, the colour and any mean, solar efficiency or gap with spin–orbit coupling, keep the first edges
Not in the ±: the shift gives a least direct gap of 0.58 eV, below HSE06's own 0.885 at its few points, so the spectrum may start too low


VASP, diagonal of the static dielectric tensor before the shift (principal values and birefringence use the whole tensor)
     E(ev)        X           Y           Z
    0.000000    8.240699    9.115739    5.519140
mean from a separate sum over the same dipoles, which the values below use: 7.58

VASP, HSE06's levels at the band edges (eV; by the count of electrons each point's lower half is filled, as VASP's occupations are smeared and points of no weight don't set its Fermi level)
 spin component 1
 k-point     8 :       0.0625    0.4167    0.0000
  band No.  band energies     occupation
    110       1.5332      1.00000
    111       2.4946      0.00000
    112       3.6444      0.00000
    113       4.0187      0.00000
 spin component 2
 k-point     3 :       0.5000    0.0000    0.0000
  band No.  band energies     occupation
    110       1.6761      1.00000
    111       1.8125      1.00000
    112       2.6996      0.00000
    113       2.8864      0.00000

Direct transitions in r²SCAN+rVV10+U, with oscillator strengths f along x, y, z
lowest: 0.652 eV at (-0.438, 0.083, 0) in spin 1, (N p 63% and Pb p 11%) → (Pb p 53%, Yb d 12% and N p 11%), f = 0.0794, 0.1912, 0.0805

First and highest prominent peaks of the mean ε₂ below 11 eV
1.30 eV: 1.28, N p → Yb f 34% and N p → Pb p 14%
2.54 eV: 8.20, Se p → Pb p 13% and Se p → N p 12%
3.06 eV: 7.92, Se p → N p 12% and Se p → Pb p 12%

Gap within each spin, in r²SCAN+U and in HSE06, both at 500 eV on a 4×3×1 mesh plus the band edges' points, with no rVV10 (eV)
spin 1: 0.07, 0.21
spin 2: 0.07, 0.21
with every transition shifted by one spin's change, 0.13 eV: mean permittivity 7.33, mean index at 5000 nm 2.701

Highest prominent peak of the loss function below 25 eV
14.8 eV: 1.43

Colour of daylight after 10 µm (CIELAB)
after the shift: L* 0, a* 0, b* 0
with no shift: L* 0, a* 0, b* 0

Values (± is the change between k-meshes, and at least the last digit; the spectrum's two meshes share their count along a₃)
Gap in r²SCAN+rVV10+U (eV): 0.28
Gap in HSE06 (eV): 0.20 ± 0.28
Least direct gap after the shift (eV): 0.58 ± 0.28
Mean electronic permittivity after the shift: 7.73 ± 0.55
Most that the missing bands could add to it, by the sum rule: 0.34
Mean permittivity with no shift: 7.58
Mean index at 5000 nm: 2.780 ± 0.105
Birefringence at 5000 nm without local fields: 0.692 ± 0.101
Energy at which absorption first reaches 1 per µm (eV): 1.08 ± 0.21
Absorption 0.5 eV above the least direct gap (1/µm): 1.0 ± 1.5

VASP, r²SCAN+rVV10+U's band edges on each set of k-points (eV; the other values and the pictures go by the last two sets alone)
| k-points | Valence top | Conduction bottom | Gap | Least direct gap |
| --- | --- | --- | --- | --- |
| the ground state's 9×7×2 | 2.640 at (0, 0.429, 0) | 2.776 at (0.444, 0, 0) | 0.137 | 0.647 at (0.444, 0, 0) |
| the spectrum's coarser 6×4×1 | 2.389 at (0.083, 0.375, 0) | 2.976 at (-0.417, 0.125, 0) | 0.586 | 0.778 at (-0.417, 0.125, 0) |
| its finer 8×6×1 | 2.548 at (0.062, 0.417, 0) | 2.825 at (-0.438, 0.083, 0) | 0.277 | 0.652 at (-0.438, 0.083, 0) |
| its further single points | 2.540 at (0, 0, 0) | 2.825 at (-0.438, 0.083, 0) | 0.285 | 0.652 at (-0.438, 0.083, 0) |
| all together | 2.640 | 2.776 | 0.137 | 0.647 |



Wall time and hardware
r²SCAN+rVV10+U, self-consistent (for the spectrum; the 4 passes that it took to settle the electrons), in VASP at 600 eV, 22 atoms of S26 (P1), 64 k-points, 150 bands: 23623 s on 60 CPU cores (AMD EPYC)
r²SCAN+rVV10+U, dielectric function at the held density (for the spectrum), in VASP at 600 eV, 22 atoms of S26 (P1), 12 k-points, 270 bands: 211 s on 60 CPU cores (AMD EPYC)
r²SCAN+rVV10+U, dielectric function at the held density (for the spectrum), in VASP at 600 eV, 22 atoms of S26 (P1), 24 k-points, 300 bands: 671 s on 60 CPU cores (AMD EPYC)
r²SCAN+rVV10+U, dipoles at single k-points at the held density (for the spectrum), in VASP at 600 eV, 22 atoms of S26 (P1), 2 k-points, 180 bands: 76 s on 60 CPU cores (AMD EPYC)
r²SCAN+U, self-consistent (for HSE06's gap; the 2 passes that it took to settle the electrons), in VASP at 500 eV, 22 atoms of S26 (P1), 7 k-points, 144 bands: 3276 s on 16 CPU cores (AMD EPYC)
r²SCAN+U, continued with the band edges' points (for HSE06's gap), in VASP at 500 eV, 22 atoms of S26 (P1), 9 k-points, 144 bands: 338 s on 16 CPU cores (AMD EPYC)
HSE06, self-consistent from converged r²SCAN+U orbitals (for HSE06's gap), in VASP at 500 eV, 22 atoms of S26 (P1), 9 k-points, 128 bands: 6139 s on 16 CPU cores (AMD EPYC)
r²SCAN+U, self-consistent (for the error bar of HSE06's gap; the 4 passes that it took to settle the electrons), in VASP at 500 eV, 22 atoms of S26 (P1), 4 k-points, 144 bands: 3685 s on 16 CPU cores (AMD EPYC)
r²SCAN+U, continued with the band edges' points (for the error bar of HSE06's gap), in VASP at 500 eV, 22 atoms of S26 (P1), 6 k-points, 144 bands: 139 s on 16 CPU cores (AMD EPYC)
HSE06, self-consistent from converged r²SCAN+U orbitals (for the error bar of HSE06's gap), in VASP at 500 eV, 22 atoms of S26 (P1), 6 k-points, 128 bands: 1639 s on 16 CPU cores (AMD EPYC)
r²SCAN+U, self-consistent (for the spin–orbit change; the 2 passes that it took to settle the electrons), in VASP at 500 eV, 22 atoms of S26 (P1), 5 k-points, 150 bands: 913 s on 60 CPU cores (AMD EPYC)
r²SCAN+U, continued with the band edges' points (for the spin–orbit change), in VASP at 500 eV, 22 atoms of S26 (P1), 7 k-points, 150 bands: 59 s on 60 CPU cores (AMD EPYC)
Rough PBE+U steps, only to start the orbitals of spinors (for the spin–orbit change), in VASP at 500 eV, 22 atoms of S26 (P1), 9 k-points, 290 bands: 858 s on 60 CPU cores (AMD EPYC)
r²SCAN+U with spin–orbit coupling, self-consistent (for the spin–orbit change; the 2 passes that it took to settle the electrons), in VASP at 500 eV, 22 atoms of S26 (P1), 9 k-points, 290 bands: 2484 s on 60 CPU cores (AMD EPYC)
r²SCAN+U with spin–orbit coupling, continued with the band edges' points (for the spin–orbit change), in VASP at 500 eV, 22 atoms of S26 (P1), 11 k-points, 290 bands: 190 s on 60 CPU cores (AMD EPYC)

Further known sources of error: the limited number of empty bands.
